# Tests for magnetic moments: MgAlAt5

The nominal charges in MgAlAt5 are Mg +2, Al +3 and At -1.

Our DFT code, spin-polarised r²SCAN, polymorph F1 (state F1-1), seeded moments: parallel (some lines and columns)
Crystal: 28 atoms, lattice volume = 1190.744 Å³
Starting moments: Σ|m| = 28 μB on 28 of 28 sites
SCF iter   1: F=-365194.552696 eV  dr2=7.51e0  M=0.000 μB ∫|m|=2.048 μB
SCF iter   2: F=-365196.808092 eV  dr2=3.01e0  M=0.000 μB ∫|m|=1.686 μB
SCF iter   9: F=-365197.944821 eV  dr2=2.49e-5  M=0.000 μB ∫|m|=0.145 μB
SCF iter  16: F=-365197.945922 eV  dr2=7.56e-11  M=0.000 μB ∫|m|=0.000 μB
SCF converged after 16 iterations
Magnetization: 0.0000 μB (276.0000 up, 276.0000 down)
Absolute magnetization: 0.0001 μB (∫|ρ↑−ρ↓|, with the PAW one-centre terms)
E sigma→0 (E₀):  -365197.945922 eV

Our DFT code, spin-polarised r²SCAN, polymorph F1 (state F1-1), seeded moments: opposed 1 (some lines and columns)
Crystal: 28 atoms, lattice volume = 1190.744 Å³
Starting moments: Σ|m| = 28 μB on 28 of 28 sites
SCF iter   1: F=-365194.360826 eV  dr2=7.52e0  M=0.000 μB ∫|m|=2.750 μB
SCF iter   2: F=-365196.782932 eV  dr2=2.81e0  M=0.000 μB ∫|m|=2.331 μB
SCF iter   9: F=-365197.942961 eV  dr2=1.94e-5  M=0.000 μB ∫|m|=0.255 μB
SCF iter  17: F=-365197.945922 eV  dr2=2.23e-11  M=0.000 μB ∫|m|=0.000 μB
SCF converged after 17 iterations
Magnetization: 0.0000 μB (276.0000 up, 276.0000 down)
Absolute magnetization: 0.0001 μB (∫|ρ↑−ρ↓|, with the PAW one-centre terms)
E sigma→0 (E₀):  -365197.945922 eV

Our DFT code, spin-polarised r²SCAN, polymorph F1 (state F1-1), seeded moments: opposed 2 (some lines and columns)
Crystal: 28 atoms, lattice volume = 1190.744 Å³
Starting moments: Σ|m| = 28 μB on 28 of 28 sites
SCF iter   1: F=-365194.403301 eV  dr2=7.52e0  M=0.000 μB ∫|m|=2.480 μB
SCF iter   2: F=-365196.690290 eV  dr2=3.03e0  M=0.000 μB ∫|m|=2.099 μB
SCF iter   9: F=-365197.943350 eV  dr2=2.57e-5  M=0.000 μB ∫|m|=0.228 μB
SCF iter  17: F=-365197.945922 eV  dr2=2.02e-11  M=0.000 μB ∫|m|=0.000 μB
SCF converged after 17 iterations
Magnetization: 0.0000 μB (276.0000 up, 276.0000 down)
Absolute magnetization: 0.0001 μB (∫|ρ↑−ρ↓|, with the PAW one-centre terms)
E sigma→0 (E₀):  -365197.945922 eV

Our DFT code, spin-polarised r²SCAN, polymorph S1, seeded moments: parallel (some lines and columns)
Crystal: 28 atoms, lattice volume = 1154.287 Å³
Starting moments: Σ|m| = 28 μB on 28 of 28 sites
SCF iter   1: F=-365190.649136 eV  dr2=1.26e1  M=0.050 μB ∫|m|=2.026 μB
SCF iter   2: F=-365195.577339 eV  dr2=4.52e0  M=0.000 μB ∫|m|=1.701 μB
SCF iter   9: F=-365197.745977 eV  dr2=2.74e-5  M=0.000 μB ∫|m|=0.179 μB
SCF iter  17: F=-365197.747659 eV  dr2=5.35e-11  M=0.000 μB ∫|m|=0.000 μB
SCF converged after 17 iterations
Magnetization: 0.0000 μB (276.0000 up, 276.0000 down)
Absolute magnetization: 0.0001 μB (∫|ρ↑−ρ↓|, with the PAW one-centre terms)
E sigma→0 (E₀):  -365197.747659 eV

Our DFT code, spin-polarised r²SCAN, polymorph S1, seeded moments: opposed 1 (some lines and columns)
Crystal: 28 atoms, lattice volume = 1154.287 Å³
Starting moments: Σ|m| = 28 μB on 28 of 28 sites
SCF iter   1: F=-365190.668367 eV  dr2=1.24e1  M=0.000 μB ∫|m|=2.705 μB
SCF iter   2: F=-365195.440095 eV  dr2=4.56e0  M=0.000 μB ∫|m|=2.292 μB
SCF iter   9: F=-365197.744713 eV  dr2=4.09e-5  M=0.000 μB ∫|m|=0.257 μB
SCF iter  17: F=-365197.747659 eV  dr2=5.00e-11  M=0.000 μB ∫|m|=0.000 μB
SCF converged after 17 iterations
Magnetization: 0.0000 μB (276.0000 up, 276.0000 down)
Absolute magnetization: 0.0001 μB (∫|ρ↑−ρ↓|, with the PAW one-centre terms)
E sigma→0 (E₀):  -365197.747659 eV

Our DFT code, spin-polarised r²SCAN, polymorph S1, seeded moments: opposed 2 (some lines and columns)
Crystal: 28 atoms, lattice volume = 1154.287 Å³
Starting moments: Σ|m| = 28 μB on 28 of 28 sites
SCF iter   1: F=-365190.688733 eV  dr2=1.24e1  M=0.000 μB ∫|m|=2.399 μB
SCF iter   2: F=-365195.465311 eV  dr2=4.56e0  M=0.000 μB ∫|m|=2.020 μB
SCF iter   9: F=-365197.745281 eV  dr2=3.21e-5  M=0.000 μB ∫|m|=0.220 μB
SCF iter  17: F=-365197.747659 eV  dr2=5.43e-11  M=0.000 μB ∫|m|=0.000 μB
SCF converged after 17 iterations
Magnetization: 0.0000 μB (276.0000 up, 276.0000 down)
Absolute magnetization: 0.0001 μB (∫|ρ↑−ρ↓|, with the PAW one-centre terms)
E sigma→0 (E₀):  -365197.747659 eV

Our DFT code, spin-polarised r²SCAN, polymorph S10, seeded moments: parallel (some lines and columns)
Crystal: 28 atoms, lattice volume = 1211.469 Å³
Starting moments: Σ|m| = 28 μB on 28 of 28 sites
SCF iter   1: F=-365194.183374 eV  dr2=7.43e0  M=0.000 μB ∫|m|=2.044 μB
SCF iter   2: F=-365196.665628 eV  dr2=2.64e0  M=0.000 μB ∫|m|=1.682 μB
SCF iter   9: F=-365197.632153 eV  dr2=1.41e-5  M=0.000 μB ∫|m|=0.148 μB
SCF iter  16: F=-365197.633300 eV  dr2=1.19e-10  M=0.000 μB ∫|m|=0.000 μB
SCF converged after 16 iterations
Magnetization: 0.0000 μB (276.0000 up, 276.0000 down)
Absolute magnetization: 0.0001 μB (∫|ρ↑−ρ↓|, with the PAW one-centre terms)
E sigma→0 (E₀):  -365197.633300 eV

Our DFT code, spin-polarised r²SCAN, polymorph S10, seeded moments: opposed 1 (some lines and columns)
Crystal: 28 atoms, lattice volume = 1211.469 Å³
Starting moments: Σ|m| = 28 μB on 28 of 28 sites
SCF iter   1: F=-365193.982557 eV  dr2=7.45e0  M=0.000 μB ∫|m|=2.743 μB
SCF iter   2: F=-365196.518268 eV  dr2=2.66e0  M=0.000 μB ∫|m|=2.319 μB
SCF iter   9: F=-365197.630269 eV  dr2=1.75e-5  M=0.000 μB ∫|m|=0.253 μB
SCF iter  17: F=-365197.633300 eV  dr2=1.68e-11  M=0.000 μB ∫|m|=0.000 μB
SCF converged after 17 iterations
Magnetization: 0.0000 μB (276.0000 up, 276.0000 down)
Absolute magnetization: 0.0001 μB (∫|ρ↑−ρ↓|, with the PAW one-centre terms)
E sigma→0 (E₀):  -365197.633300 eV

Our DFT code, spin-polarised r²SCAN, polymorph S10, seeded moments: opposed 2 (some lines and columns)
Crystal: 28 atoms, lattice volume = 1211.469 Å³
Starting moments: Σ|m| = 28 μB on 28 of 28 sites
SCF iter   1: F=-365194.023668 eV  dr2=7.45e0  M=0.000 μB ∫|m|=2.489 μB
SCF iter   2: F=-365196.545724 eV  dr2=2.66e0  M=0.000 μB ∫|m|=2.105 μB
SCF iter   9: F=-365197.630715 eV  dr2=1.78e-5  M=0.000 μB ∫|m|=0.229 μB
SCF iter  17: F=-365197.633300 eV  dr2=1.77e-11  M=0.000 μB ∫|m|=0.000 μB
SCF converged after 17 iterations
Magnetization: 0.0000 μB (276.0000 up, 276.0000 down)
Absolute magnetization: 0.0001 μB (∫|ρ↑−ρ↓|, with the PAW one-centre terms)
E sigma→0 (E₀):  -365197.633300 eV

Our DFT code, spin-polarised r²SCAN, polymorph S108, seeded moments: parallel (some lines and columns)
Crystal: 28 atoms, lattice volume = 1301.745 Å³
Starting moments: Σ|m| = 28 μB on 28 of 28 sites
SCF iter   1: F=-365194.255897 eV  dr2=7.75e0  M=0.000 μB ∫|m|=2.052 μB
SCF iter   2: F=-365196.830123 eV  dr2=2.70e0  M=0.000 μB ∫|m|=1.693 μB
SCF iter   9: F=-365197.800130 eV  dr2=1.47e-5  M=0.000 μB ∫|m|=0.149 μB
SCF iter  16: F=-365197.801292 eV  dr2=8.36e-11  M=0.000 μB ∫|m|=0.000 μB
SCF converged after 16 iterations
Magnetization: 0.0000 μB (276.0000 up, 276.0000 down)
Absolute magnetization: 0.0001 μB (∫|ρ↑−ρ↓|, with the PAW one-centre terms)
E sigma→0 (E₀):  -365197.801292 eV

Our DFT code, spin-polarised r²SCAN, polymorph S108, seeded moments: opposed 1 (some lines and columns)
Crystal: 28 atoms, lattice volume = 1301.745 Å³
Starting moments: Σ|m| = 28 μB on 28 of 28 sites
SCF iter   1: F=-365194.051551 eV  dr2=7.78e0  M=0.000 μB ∫|m|=2.749 μB
SCF iter   2: F=-365196.711966 eV  dr2=2.70e0  M=0.000 μB ∫|m|=2.321 μB
SCF iter   9: F=-365197.798307 eV  dr2=1.70e-5  M=0.000 μB ∫|m|=0.255 μB
SCF iter  17: F=-365197.801292 eV  dr2=3.63e-11  M=0.000 μB ∫|m|=0.000 μB
SCF converged after 17 iterations
Magnetization: 0.0000 μB (276.0000 up, 276.0000 down)
Absolute magnetization: 0.0001 μB (∫|ρ↑−ρ↓|, with the PAW one-centre terms)
E sigma→0 (E₀):  -365197.801292 eV

Our DFT code, spin-polarised r²SCAN, polymorph S108, seeded moments: opposed 2 (some lines and columns)
Crystal: 28 atoms, lattice volume = 1301.745 Å³
Starting moments: Σ|m| = 28 μB on 28 of 28 sites
SCF iter   1: F=-365194.105176 eV  dr2=7.78e0  M=0.000 μB ∫|m|=2.485 μB
SCF iter   2: F=-365196.744036 eV  dr2=2.70e0  M=0.000 μB ∫|m|=2.094 μB
SCF iter   9: F=-365197.798825 eV  dr2=1.61e-5  M=0.000 μB ∫|m|=0.228 μB
SCF iter  17: F=-365197.801292 eV  dr2=4.01e-11  M=0.000 μB ∫|m|=0.000 μB
SCF converged after 17 iterations
Magnetization: 0.0000 μB (276.0000 up, 276.0000 down)
Absolute magnetization: 0.0001 μB (∫|ρ↑−ρ↓|, with the PAW one-centre terms)
E sigma→0 (E₀):  -365197.801292 eV

Our DFT code, spin-polarised r²SCAN, polymorph F2 (state F2-1), seeded moments: parallel (some lines and columns)
Crystal: 28 atoms, lattice volume = 1201.475 Å³
Starting moments: Σ|m| = 28 μB on 28 of 28 sites
SCF iter   1: F=-365194.500202 eV  dr2=7.35e0  M=0.000 μB ∫|m|=2.046 μB
SCF iter   2: F=-365196.894180 eV  dr2=2.68e0  M=0.000 μB ∫|m|=1.684 μB
SCF iter   9: F=-365197.882309 eV  dr2=1.51e-5  M=0.000 μB ∫|m|=0.147 μB
SCF iter  16: F=-365197.883445 eV  dr2=6.78e-11  M=0.000 μB ∫|m|=0.000 μB
SCF converged after 16 iterations
Magnetization: 0.0000 μB (276.0000 up, 276.0000 down)
Absolute magnetization: 0.0001 μB (∫|ρ↑−ρ↓|, with the PAW one-centre terms)
E sigma→0 (E₀):  -365197.883445 eV

Our DFT code, spin-polarised r²SCAN, polymorph F2 (state F2-1), seeded moments: opposed 1 (some lines and columns)
Crystal: 28 atoms, lattice volume = 1201.475 Å³
Starting moments: Σ|m| = 28 μB on 28 of 28 sites
SCF iter   1: F=-365194.299750 eV  dr2=7.36e0  M=0.000 μB ∫|m|=2.766 μB
SCF iter   2: F=-365196.753452 eV  dr2=2.69e0  M=0.000 μB ∫|m|=2.344 μB
SCF iter   9: F=-365197.880337 eV  dr2=1.48e-5  M=0.000 μB ∫|m|=0.257 μB
SCF iter  17: F=-365197.883445 eV  dr2=2.04e-11  M=0.000 μB ∫|m|=0.000 μB
SCF converged after 17 iterations
Magnetization: 0.0000 μB (276.0000 up, 276.0000 down)
Absolute magnetization: 0.0001 μB (∫|ρ↑−ρ↓|, with the PAW one-centre terms)
E sigma→0 (E₀):  -365197.883445 eV

Our DFT code, spin-polarised r²SCAN, polymorph F2 (state F2-1), seeded moments: opposed 2 (some lines and columns)
Crystal: 28 atoms, lattice volume = 1201.475 Å³
Starting moments: Σ|m| = 28 μB on 28 of 28 sites
SCF iter   1: F=-365194.352193 eV  dr2=7.35e0  M=0.000 μB ∫|m|=2.479 μB
SCF iter   2: F=-365196.786214 eV  dr2=2.69e0  M=0.000 μB ∫|m|=2.100 μB
SCF iter   9: F=-365197.880861 eV  dr2=1.43e-5  M=0.000 μB ∫|m|=0.228 μB
SCF iter  17: F=-365197.883445 eV  dr2=2.27e-11  M=0.000 μB ∫|m|=0.000 μB
SCF converged after 17 iterations
Magnetization: 0.0000 μB (276.0000 up, 276.0000 down)
Absolute magnetization: 0.0001 μB (∫|ρ↑−ρ↓|, with the PAW one-centre terms)
E sigma→0 (E₀):  -365197.883445 eV

Our DFT code, spin-polarised r²SCAN, polymorph S3, seeded moments: parallel (some lines and columns)
Crystal: 28 atoms, lattice volume = 1156.269 Å³
Starting moments: Σ|m| = 28 μB on 28 of 28 sites
SCF iter   1: F=-365190.778664 eV  dr2=1.25e1  M=0.030 μB ∫|m|=2.033 μB
SCF iter   2: F=-365195.628154 eV  dr2=4.52e0  M=0.000 μB ∫|m|=1.699 μB
SCF iter   9: F=-365197.793046 eV  dr2=2.76e-5  M=0.000 μB ∫|m|=0.179 μB
SCF iter  17: F=-365197.794725 eV  dr2=4.10e-11  M=0.000 μB ∫|m|=0.000 μB
SCF converged after 17 iterations
Magnetization: 0.0000 μB (276.0000 up, 276.0000 down)
Absolute magnetization: 0.0001 μB (∫|ρ↑−ρ↓|, with the PAW one-centre terms)
E sigma→0 (E₀):  -365197.794725 eV

Our DFT code, spin-polarised r²SCAN, polymorph S3, seeded moments: opposed 1 (some lines and columns)
Crystal: 28 atoms, lattice volume = 1156.269 Å³
Starting moments: Σ|m| = 28 μB on 28 of 28 sites
SCF iter   1: F=-365190.710877 eV  dr2=1.24e1  M=-0.000 μB ∫|m|=2.785 μB
SCF iter   2: F=-365195.505344 eV  dr2=4.53e0  M=0.000 μB ∫|m|=2.358 μB
SCF iter   9: F=-365197.791551 eV  dr2=2.63e-5  M=0.000 μB ∫|m|=0.269 μB
SCF iter  17: F=-365197.794725 eV  dr2=4.39e-11  M=0.000 μB ∫|m|=0.000 μB
SCF converged after 17 iterations
Magnetization: 0.0000 μB (276.0000 up, 276.0000 down)
Absolute magnetization: 0.0001 μB (∫|ρ↑−ρ↓|, with the PAW one-centre terms)
E sigma→0 (E₀):  -365197.794725 eV

Our DFT code, spin-polarised r²SCAN, polymorph S3, seeded moments: opposed 2 (some lines and columns)
Crystal: 28 atoms, lattice volume = 1156.269 Å³
Starting moments: Σ|m| = 28 μB on 28 of 28 sites
SCF iter   1: F=-365190.720658 eV  dr2=1.24e1  M=-0.000 μB ∫|m|=2.536 μB
SCF iter   2: F=-365195.513439 eV  dr2=4.53e0  M=0.000 μB ∫|m|=2.144 μB
SCF iter   9: F=-365197.791980 eV  dr2=2.77e-5  M=0.000 μB ∫|m|=0.234 μB
SCF iter  17: F=-365197.794725 eV  dr2=3.07e-11  M=0.000 μB ∫|m|=0.000 μB
SCF converged after 17 iterations
Magnetization: 0.0000 μB (276.0000 up, 276.0000 down)
Absolute magnetization: 0.0001 μB (∫|ρ↑−ρ↓|, with the PAW one-centre terms)
E sigma→0 (E₀):  -365197.794725 eV

Our DFT code, spin-polarised r²SCAN, polymorph S4, seeded moments: parallel (some lines and columns)
Crystal: 28 atoms, lattice volume = 1154.853 Å³
Starting moments: Σ|m| = 28 μB on 28 of 28 sites
SCF iter   1: F=-365190.674848 eV  dr2=1.26e1  M=0.063 μB ∫|m|=2.021 μB
SCF iter   2: F=-365195.614096 eV  dr2=4.49e0  M=0.000 μB ∫|m|=1.701 μB
SCF iter   9: F=-365197.764453 eV  dr2=3.41e-5  M=0.000 μB ∫|m|=0.179 μB
SCF iter  17: F=-365197.766147 eV  dr2=6.01e-11  M=0.000 μB ∫|m|=0.000 μB
SCF converged after 17 iterations
Magnetization: 0.0000 μB (276.0000 up, 276.0000 down)
Absolute magnetization: 0.0001 μB (∫|ρ↑−ρ↓|, with the PAW one-centre terms)
E sigma→0 (E₀):  -365197.766147 eV

Our DFT code, spin-polarised r²SCAN, polymorph S4, seeded moments: opposed 1 (some lines and columns)
Crystal: 28 atoms, lattice volume = 1154.853 Å³
Starting moments: Σ|m| = 28 μB on 28 of 28 sites
SCF iter   1: F=-365190.738431 eV  dr2=1.24e1  M=-0.000 μB ∫|m|=2.786 μB
SCF iter   2: F=-365195.470988 eV  dr2=4.54e0  M=0.000 μB ∫|m|=2.358 μB
SCF iter   9: F=-365197.762956 eV  dr2=3.40e-5  M=0.000 μB ∫|m|=0.269 μB
SCF iter  17: F=-365197.766147 eV  dr2=6.24e-11  M=0.000 μB ∫|m|=0.000 μB
SCF converged after 17 iterations
Magnetization: 0.0000 μB (276.0000 up, 276.0000 down)
Absolute magnetization: 0.0001 μB (∫|ρ↑−ρ↓|, with the PAW one-centre terms)
E sigma→0 (E₀):  -365197.766147 eV

Our DFT code, spin-polarised r²SCAN, polymorph S4, seeded moments: opposed 2 (some lines and columns)
Crystal: 28 atoms, lattice volume = 1154.853 Å³
Starting moments: Σ|m| = 28 μB on 28 of 28 sites
SCF iter   1: F=-365190.761768 eV  dr2=1.23e1  M=0.000 μB ∫|m|=2.524 μB
SCF iter   2: F=-365195.490746 eV  dr2=4.53e0  M=0.000 μB ∫|m|=2.134 μB
SCF iter   9: F=-365197.763482 eV  dr2=2.43e-5  M=0.000 μB ∫|m|=0.233 μB
SCF iter  17: F=-365197.766147 eV  dr2=5.02e-11  M=0.000 μB ∫|m|=0.000 μB
SCF converged after 17 iterations
Magnetization: 0.0000 μB (276.0000 up, 276.0000 down)
Absolute magnetization: 0.0001 μB (∫|ρ↑−ρ↓|, with the PAW one-centre terms)
E sigma→0 (E₀):  -365197.766147 eV

Our DFT code, spin-polarised r²SCAN, polymorph S8, seeded moments: parallel (some lines and columns)
Crystal: 28 atoms, lattice volume = 1209.022 Å³
Starting moments: Σ|m| = 28 μB on 28 of 28 sites
SCF iter   1: F=-365194.436194 eV  dr2=7.43e0  M=0.000 μB ∫|m|=2.042 μB
SCF iter   2: F=-365196.908120 eV  dr2=2.65e0  M=0.000 μB ∫|m|=1.683 μB
SCF iter   9: F=-365197.882594 eV  dr2=1.38e-5  M=0.000 μB ∫|m|=0.146 μB
SCF iter  16: F=-365197.883707 eV  dr2=8.29e-11  M=0.000 μB ∫|m|=0.000 μB
SCF converged after 16 iterations
Magnetization: 0.0000 μB (276.0000 up, 276.0000 down)
Absolute magnetization: 0.0001 μB (∫|ρ↑−ρ↓|, with the PAW one-centre terms)
E sigma→0 (E₀):  -365197.883707 eV

Our DFT code, spin-polarised r²SCAN, polymorph S8, seeded moments: opposed 1 (some lines and columns)
Crystal: 28 atoms, lattice volume = 1209.022 Å³
Starting moments: Σ|m| = 28 μB on 28 of 28 sites
SCF iter   1: F=-365194.243797 eV  dr2=7.45e0  M=0.000 μB ∫|m|=2.716 μB
SCF iter   2: F=-365196.797994 eV  dr2=2.64e0  M=0.000 μB ∫|m|=2.299 μB
SCF iter   9: F=-365197.880717 eV  dr2=1.02e-5  M=0.000 μB ∫|m|=0.252 μB
SCF iter  17: F=-365197.883707 eV  dr2=1.89e-11  M=0.000 μB ∫|m|=0.000 μB
SCF converged after 17 iterations
Magnetization: 0.0000 μB (276.0000 up, 276.0000 down)
Absolute magnetization: 0.0001 μB (∫|ρ↑−ρ↓|, with the PAW one-centre terms)
E sigma→0 (E₀):  -365197.883707 eV

Our DFT code, spin-polarised r²SCAN, polymorph S8, seeded moments: opposed 2 (some lines and columns)
Crystal: 28 atoms, lattice volume = 1209.022 Å³
Starting moments: Σ|m| = 28 μB on 28 of 28 sites
SCF iter   1: F=-365194.294573 eV  dr2=7.44e0  M=0.000 μB ∫|m|=2.409 μB
SCF iter   2: F=-365196.825330 eV  dr2=2.65e0  M=0.000 μB ∫|m|=2.036 μB
SCF iter   9: F=-365197.881270 eV  dr2=1.09e-5  M=0.000 μB ∫|m|=0.223 μB
SCF iter  17: F=-365197.883707 eV  dr2=2.12e-11  M=0.000 μB ∫|m|=0.000 μB
SCF converged after 17 iterations
Magnetization: 0.0000 μB (276.0000 up, 276.0000 down)
Absolute magnetization: 0.0001 μB (∫|ρ↑−ρ↓|, with the PAW one-centre terms)
E sigma→0 (E₀):  -365197.883707 eV

Our DFT code, spin-polarised r²SCAN, polymorph S9, seeded moments: parallel (some lines and columns)
Crystal: 14 atoms, lattice volume = 571.042 Å³
Starting moments: Σ|m| = 14 μB on 14 of 14 sites
SCF iter   1: F=-182594.821567 eV  dr2=6.60e0  M=0.001 μB ∫|m|=1.020 μB
SCF iter   2: F=-182597.347830 eV  dr2=2.41e0  M=0.000 μB ∫|m|=0.848 μB
SCF iter   9: F=-182598.516338 eV  dr2=1.27e-5  M=0.000 μB ∫|m|=0.089 μB
SCF iter  17: F=-182598.517177 eV  dr2=1.79e-11  M=0.000 μB ∫|m|=0.000 μB
SCF converged after 17 iterations
Magnetization: 0.0000 μB (138.0000 up, 138.0000 down)
Absolute magnetization: 0.0000 μB (∫|ρ↑−ρ↓|, with the PAW one-centre terms)
E sigma→0 (E₀):  -182598.517177 eV

Our DFT code, spin-polarised r²SCAN, polymorph S9, seeded moments: opposed 1 (some lines and columns)
Crystal: 14 atoms, lattice volume = 571.042 Å³
Starting moments: Σ|m| = 14 μB on 14 of 14 sites
SCF iter   1: F=-182594.724061 eV  dr2=6.60e0  M=0.000 μB ∫|m|=1.464 μB
SCF iter   2: F=-182597.284057 eV  dr2=2.41e0  M=0.000 μB ∫|m|=1.239 μB
SCF iter   9: F=-182598.515543 eV  dr2=2.18e-5  M=0.000 μB ∫|m|=0.142 μB
SCF iter  17: F=-182598.517177 eV  dr2=2.41e-11  M=0.000 μB ∫|m|=0.000 μB
SCF converged after 17 iterations
Magnetization: 0.0000 μB (138.0000 up, 138.0000 down)
Absolute magnetization: 0.0001 μB (∫|ρ↑−ρ↓|, with the PAW one-centre terms)
E sigma→0 (E₀):  -182598.517177 eV

Our DFT code, spin-polarised r²SCAN, polymorph S9, seeded moments: opposed 2 (some lines and columns)
Crystal: 14 atoms, lattice volume = 571.042 Å³
Starting moments: Σ|m| = 14 μB on 14 of 14 sites
SCF iter   1: F=-182594.739430 eV  dr2=6.61e0  M=0.000 μB ∫|m|=1.276 μB
SCF iter   2: F=-182597.299309 eV  dr2=2.42e0  M=0.000 μB ∫|m|=1.076 μB
SCF iter   9: F=-182598.515796 eV  dr2=1.56e-5  M=0.000 μB ∫|m|=0.122 μB
SCF iter  17: F=-182598.517177 eV  dr2=2.97e-11  M=0.000 μB ∫|m|=0.000 μB
SCF converged after 17 iterations
Magnetization: 0.0000 μB (138.0000 up, 138.0000 down)
Absolute magnetization: 0.0001 μB (∫|ρ↑−ρ↓|, with the PAW one-centre terms)
E sigma→0 (E₀):  -182598.517177 eV
